# Powder patterns and thermal motion: Sc2Ti3Si3H30, polymorph S23

DFT here is VASP in r²SCAN+rVV10.

The nominal charges in Sc2Ti3Si3H30 are Sc +3, Ti +4, Si +4 and H -1.

Conventional cell of polymorph S23 in DFT, without thermal expansion
| Space group | a (Å) | b | c | α (°) | β | γ |
| --- | --- | --- | --- | --- | --- | --- |
| P1 | 3.055 | 5.156 | 25.862 | 90.8 | 92.5 | 90.1 |

Its highest X-ray peaks from 2θ = 3.1° to 70°, simulated for a wavelength of 1.5406 Å and lines 0.12° wide, each given by the reflection that adds the most at its top
| h k l | d (Å) | 2θ (°) | Peak's height (highest = 100) |
| --- | --- | --- | --- |
| 0 0 1 | 25.836 | 3.42 | 100 |
| 0 0 2 | 12.918 | 6.84 | 4 |
| 0 0 4 | 6.459 | 13.70 | 0 |
| 1 1 −1 | 2.622 | 34.17 | 1 |
| 0 1 −9 | 2.523 | 35.55 | 0 |
| 1 0 −7 | 2.403 | 37.39 | 0 |

Limits and warnings
Texture, absorption, anomalous scattering and diffuse scattering are left out.
The peaks' angles have no error bar, since the learned potential's relaxed structure is too far from DFT's for their lines to be compared.
No thermal factors or expansion could be calculated for S23, since too many of its interpolated phonons in the learned potential are imaginary.
Ordinary hydrogen gives neutrons a large incoherent background, and the deuteride's strengths would differ.
